# Phonons of Sn3B4O9 in DFT: Sr2SnB12O21

Calculated with VASP (r²SCAN+rVV10) and phonopy.

## The displacements

| Run | Atom | Displacement (Å) | Energy above the undisplaced cell (meV) | Restoring force over displacement (eV/Å²) | Electronic steps |
| --- | --- | --- | --- | --- | --- |
| 1 | B 1 | −0.0200 0.0000 −0.0000 | 6.48 | 29.757 | 15 |
| 2 | B 1 | −0.0041 0.0000 −0.0196 | 6.79 | 31.177 | 13 |
| 3 | B 1 | 0.0000 −0.0200 0.0000 | 7.17 | 33.473 | 14 |
| 4 | B 2 | −0.0200 0.0000 −0.0000 | 7.00 | 32.250 | 15 |
| 5 | B 2 | −0.0041 0.0000 −0.0196 | 6.03 | 27.131 | 14 |
| 6 | B 2 | 0.0000 −0.0200 0.0000 | 6.74 | 31.514 | 15 |
| 7 | B 3 | −0.0200 0.0000 −0.0000 | 6.81 | 30.689 | 14 |
| 8 | B 3 | −0.0041 0.0000 −0.0196 | 5.66 | 25.248 | 14 |
| 9 | B 3 | 0.0000 −0.0200 0.0000 | 6.33 | 28.311 | 13 |
| 10 | B 4 | −0.0200 0.0000 −0.0000 | 10.26 | 48.180 | 13 |
| 11 | B 4 | −0.0041 0.0000 −0.0196 | 4.02 | 16.753 | 13 |
| 12 | B 4 | 0.0000 −0.0200 0.0000 | 12.10 | 58.267 | 14 |
| 13 | O 17 | −0.0200 0.0000 −0.0000 | 7.07 | 32.110 | 13 |
| 14 | O 17 | −0.0041 0.0000 −0.0196 | 1.84 | 6.805 | 13 |
| 15 | O 17 | 0.0000 −0.0200 0.0000 | 7.57 | 34.811 | 13 |
| 16 | O 18 | −0.0200 0.0000 −0.0000 | 6.51 | 29.050 | 13 |
| 17 | O 18 | −0.0041 0.0000 −0.0196 | 3.12 | 12.750 | 15 |
| 18 | O 18 | 0.0000 −0.0200 0.0000 | 3.00 | 11.439 | 13 |
| 19 | O 19 | −0.0200 0.0000 −0.0000 | 4.69 | 20.243 | 11 |
| 20 | O 19 | −0.0041 0.0000 −0.0196 | 7.47 | 34.392 | 13 |
| 21 | O 19 | 0.0000 −0.0200 0.0000 | 3.94 | 16.361 | 14 |
| 22 | O 20 | −0.0200 0.0000 −0.0000 | 2.97 | 12.265 | 14 |
| 23 | O 20 | −0.0041 0.0000 −0.0196 | 4.80 | 22.194 | 11 |
| 24 | O 20 | 0.0000 −0.0200 0.0000 | 3.08 | 12.846 | 14 |
| 25 | O 25 | −0.0200 0.0000 −0.0000 | 7.08 | 33.121 | 14 |
| 26 | O 25 | −0.0041 0.0000 −0.0196 | 2.38 | 9.695 | 14 |
| 27 | O 25 | 0.0000 −0.0200 0.0000 | 8.20 | 38.688 | 15 |
| 28 | O 26 | −0.0200 0.0000 −0.0000 | 7.14 | 33.201 | 14 |
| 29 | O 26 | −0.0041 0.0000 −0.0196 | 4.02 | 16.743 | 11 |
| 30 | O 26 | 0.0000 −0.0200 0.0000 | 4.21 | 18.889 | 14 |
| 31 | O 27 | −0.0200 0.0000 −0.0000 | 2.85 | 11.155 | 13 |
| 32 | O 27 | −0.0041 0.0000 −0.0196 | 2.19 | 8.194 | 12 |
| 33 | O 27 | 0.0000 −0.0200 0.0000 | 13.11 | 62.661 | 15 |
| 34 | O 28 | −0.0200 0.0000 −0.0000 | 4.72 | 20.870 | 14 |
| 35 | O 28 | −0.0041 0.0000 −0.0196 | 3.78 | 15.782 | 14 |
| 36 | O 28 | 0.0000 −0.0200 0.0000 | 3.32 | 13.254 | 14 |
| 37 | O 29 | −0.0200 0.0000 −0.0000 | 5.20 | 23.272 | 12 |
| 38 | O 29 | −0.0041 0.0000 −0.0196 | 6.64 | 30.286 | 16 |
| 39 | O 29 | 0.0000 −0.0200 0.0000 | 3.96 | 16.843 | 11 |
| 40 | Sn 53 | −0.0200 0.0000 −0.0000 | 2.28 | 8.384 | 15 |
| 41 | Sn 53 | −0.0041 0.0000 −0.0196 | 2.34 | 9.078 | 13 |
| 42 | Sn 53 | 0.0000 −0.0200 0.0000 | 3.27 | 13.021 | 12 |
| 43 | Sn 54 | −0.0200 0.0000 −0.0000 | 2.34 | 8.131 | 16 |
| 44 | Sn 54 | −0.0041 0.0000 −0.0196 | 2.25 | 8.066 | 14 |
| 45 | Sn 54 | 0.0000 −0.0200 0.0000 | 3.27 | 13.637 | 11 |
| 46 | Sn 55 | −0.0200 0.0000 −0.0000 | 2.40 | 9.358 | 13 |
| 47 | Sn 55 | −0.0041 0.0000 −0.0196 | 2.38 | 8.778 | 11 |
| 48 | Sn 55 | 0.0000 −0.0200 0.0000 | 3.24 | 13.949 | 12 |
| 49 | B 1 | 0.0200 0.0000 0.0000 | 6.64 | 30.040 | 14 |
| 50 | B 1 | 0.0041 0.0000 0.0196 | 6.40 | 28.891 | 16 |
| 51 | B 1 | 0.0000 0.0200 0.0000 | 6.91 | 31.135 | 13 |
| 52 | B 2 | 0.0200 0.0000 0.0000 | 6.93 | 31.535 | 15 |
| 53 | B 2 | 0.0041 0.0000 0.0196 | 5.85 | 26.425 | 14 |
| 54 | B 2 | 0.0000 0.0200 0.0000 | 6.55 | 29.039 | 14 |
| 55 | B 3 | 0.0200 0.0000 0.0000 | 6.90 | 32.011 | 15 |
| 56 | B 3 | 0.0041 0.0000 0.0196 | 5.69 | 25.623 | 13 |
| 57 | B 3 | 0.0000 0.0200 0.0000 | 6.51 | 30.049 | 11 |
| 58 | B 4 | 0.0200 0.0000 0.0000 | 10.13 | 47.999 | 14 |
| 59 | B 4 | 0.0041 0.0000 0.0196 | 3.84 | 16.660 | 13 |
| 60 | B 4 | 0.0000 0.0200 0.0000 | 11.62 | 54.495 | 12 |
| 61 | O 17 | 0.0200 0.0000 0.0000 | 7.44 | 34.636 | 15 |
| 62 | O 17 | 0.0041 0.0000 0.0196 | 2.07 | 6.868 | 15 |
| 63 | O 17 | 0.0000 0.0200 0.0000 | 7.96 | 37.290 | 13 |
| 64 | O 18 | 0.0200 0.0000 0.0000 | 6.55 | 30.407 | 12 |
| 65 | O 18 | 0.0041 0.0000 0.0196 | 3.16 | 12.691 | 14 |
| 66 | O 18 | 0.0000 0.0200 0.0000 | 2.72 | 11.111 | 13 |
| 67 | O 19 | 0.0200 0.0000 0.0000 | 4.46 | 19.664 | 11 |
| 68 | O 19 | 0.0041 0.0000 0.0196 | 7.79 | 36.170 | 14 |
| 69 | O 19 | 0.0000 0.0200 0.0000 | 3.80 | 16.457 | 12 |
| 70 | O 20 | 0.0200 0.0000 0.0000 | 3.09 | 12.166 | 13 |
| 71 | O 20 | 0.0041 0.0000 0.0196 | 5.56 | 23.712 | 14 |
| 72 | O 20 | 0.0000 0.0200 0.0000 | 3.30 | 13.179 | 14 |
| 73 | O 25 | 0.0200 0.0000 0.0000 | 7.89 | 35.816 | 13 |
| 74 | O 25 | 0.0041 0.0000 0.0196 | 2.60 | 9.335 | 13 |
| 75 | O 25 | 0.0000 0.0200 0.0000 | 7.94 | 36.233 | 13 |
| 76 | O 26 | 0.0200 0.0000 0.0000 | 7.36 | 33.558 | 13 |
| 77 | O 26 | 0.0041 0.0000 0.0196 | 3.79 | 16.540 | 13 |
| 78 | O 26 | 0.0000 0.0200 0.0000 | 4.66 | 19.239 | 14 |
| 79 | O 27 | 0.0200 0.0000 0.0000 | 2.73 | 10.897 | 14 |
| 80 | O 27 | 0.0041 0.0000 0.0196 | 2.35 | 8.575 | 14 |
| 81 | O 27 | 0.0000 0.0200 0.0000 | 12.65 | 60.578 | 14 |
| 82 | O 28 | 0.0200 0.0000 0.0000 | 5.01 | 21.996 | 14 |
| 83 | O 28 | 0.0041 0.0000 0.0196 | 3.65 | 15.577 | 14 |
| 84 | O 28 | 0.0000 0.0200 0.0000 | 3.22 | 13.636 | 12 |
| 85 | O 29 | 0.0200 0.0000 0.0000 | 5.06 | 22.221 | 12 |
| 86 | O 29 | 0.0041 0.0000 0.0196 | 6.70 | 30.540 | 15 |
| 87 | O 29 | 0.0000 0.0200 0.0000 | 3.89 | 16.513 | 14 |
| 88 | Sn 53 | 0.0200 0.0000 0.0000 | 2.27 | 8.471 | 14 |
| 89 | Sn 53 | 0.0041 0.0000 0.0196 | 2.44 | 8.960 | 14 |
| 90 | Sn 53 | 0.0000 0.0200 0.0000 | 2.91 | 12.253 | 13 |
| 91 | Sn 54 | 0.0200 0.0000 0.0000 | 2.09 | 8.185 | 13 |
| 92 | Sn 54 | 0.0041 0.0000 0.0196 | 2.15 | 7.981 | 15 |
| 93 | Sn 54 | 0.0000 0.0200 0.0000 | 3.41 | 13.773 | 13 |
| 94 | Sn 55 | 0.0200 0.0000 0.0000 | 2.41 | 8.760 | 16 |
| 95 | Sn 55 | 0.0041 0.0000 0.0196 | 2.30 | 8.721 | 15 |
| 96 | Sn 55 | 0.0000 0.0200 0.0000 | 3.33 | 13.184 | 13 |

## The run that the report quotes

```
DAV:   9    -0.755258892950E+03    0.11695E-03   -0.11144E-04  7968   0.718E-02    0.135E-02
DAV:  10    -0.755258863367E+03    0.29583E-04   -0.21918E-06  3504   0.310E-02    0.841E-03
DAV:  11    -0.755258853709E+03    0.96585E-05   -0.60406E-06  3816   0.378E-02    0.267E-03
DAV:  12    -0.755258839921E+03    0.13788E-04   -0.24069E-06  3280   0.268E-02    0.172E-03
DAV:  13    -0.755258829092E+03    0.10829E-04   -0.21139E-06  3296   0.235E-02    0.136E-03
DAV:  14    -0.755258834368E+03   -0.52759E-05   -0.16113E-06  3216   0.255E-02    0.783E-04
DAV:  15    -0.755258834798E+03   -0.43026E-06   -0.17035E-06  3096   0.132E-02
   1 F= -.75525883E+03 E0= -.75525883E+03  d E =-.518954E-27
```

```
  FREE ENERGIE OF THE ION-ELECTRON SYSTEM (eV)
  ---------------------------------------------------
  free  energy   TOTEN  =      -755.25883480 eV

  energy  without entropy=     -755.25883480  energy(sigma->0) =     -755.25883480
 POSITION                                       TOTAL-FORCE (eV/Angst)
 -----------------------------------------------------------------------------------
     -6.07983     -9.44115     -8.00563        -0.002906      0.003466      0.001603
     -3.55801     -9.36526     -7.90188        -0.000784      0.002057      0.001779
     -4.30765     -2.09669     -7.72571        -0.000468      0.005433      0.000620
     -4.79689    -11.51577     -7.64291         0.002649      0.009771      0.002388
     -1.90184     -5.51058     -5.89298        -0.003424     -0.015799     -0.002111
     -2.39108     -8.10188     -5.81018         0.001178     -0.003753      0.006054
     -3.14072     -3.36007     -5.63401        -0.000756     -0.008800     -0.002671
     -8.28152     -3.43597     -5.53064         0.000542     -0.016080     -0.032850
     -1.29271     -8.57441     -3.49354         0.000005      0.046253      0.014009
     -6.43351     -8.65031     -3.39017        -0.005555      0.047242      0.003858
     -7.18315     -3.90850     -3.21401        -0.053800     -0.204096      0.042700
     -7.67240     -6.49980     -3.13120         0.013311     -0.598504     -0.106625
     -4.77734     -0.49461     -1.38127        -0.000079      0.013873     -0.006849
     -5.26659     -9.91369     -1.29847        -0.002358      0.009117     -0.005327
     -6.01622     -2.64512     -1.12230         0.030464      0.009282      0.019167
     -3.49440     -2.56922     -1.01855         0.002194      0.004596      0.000226
     -3.07081     -4.82452     -5.69083        -0.002538      0.001913     -0.004356
     -3.64096     -8.10453     -5.09988         0.001724      0.005080     -0.003405
     -1.39371     -8.80504     -4.94284         0.002078     -0.011778     -0.017060
     -6.11806     -9.04437     -4.79232        -0.000697     -0.015669     -0.027460
     -3.45618     -2.96601     -4.23187         0.002568      0.006017      0.013065
     -8.18052     -3.20534     -4.08134         0.024892     -0.089211      0.075698
     -5.93327     -3.90585     -3.92430        -0.060083     -0.029324      0.035753
     -6.50342     -7.18586     -3.33335         0.071202     -0.110824     -0.032589
     -1.21408     -7.16363     -3.15175        -0.094098     -0.143088     -0.027693
     -7.72174     -9.26989     -3.02164        -0.004822     -0.025296      0.008802
     -7.70515     -5.20949     -2.81131         0.127544      1.258755      0.081481
     -2.43176     -9.14123     -2.76461        -0.014632     -0.012997      0.007403
     -5.29699     -9.12577     -2.58748         0.008534     -0.013451      0.005701
     -7.15275     -3.12058     -1.92500        -0.044408     -0.112496     -0.074464
     -2.35535     -3.13604     -1.74748         0.008652     -0.000406     -0.007608
     -4.74459    -11.19468     -1.70116        -0.001790     -0.008949      0.005813
     -4.72800     -3.26470     -1.49083        -0.004194     -0.004922     -0.006723
     -3.57304     -1.15844     -1.36034         0.013653     -0.004987      0.002489
     -5.94632     -1.18067     -1.17913        -0.010731     -0.009497     -0.007339
     -6.51647     -9.91104     -0.58817         0.001624     -0.008588     -0.000777
     -4.26922     -9.21053     -0.43113         0.001711     -0.003534     -0.001322
     -1.33094     -8.97120     -0.28023        -0.003039     -0.000824     -0.012765
     -8.24329     -3.03918     -8.74396        -0.000667     -0.002102      0.003863
     -5.30502     -2.79985     -8.59305        -0.001930     -0.000628      0.000750
     -3.05776     -2.09934     -8.43601        -0.002507      0.001020      0.000871
     -3.62791    -10.82971     -7.84505         0.000156     -0.011614      0.004870
     -6.00119    -10.85194     -7.66384        -0.009227     -0.005813     -0.004557
     -4.84623     -8.74568     -7.53335        -0.003140      0.003249      0.004624
     -4.82964     -0.81570     -7.32302         0.002608     -0.012501     -0.000340
     -7.21888     -8.87434     -7.27670        -0.003082     -0.003009      0.004345
     -2.42148     -8.88979     -7.09919        -0.001605     -0.000005     -0.000974
     -4.27725     -2.88460     -6.43670         0.000323      0.000769      0.000627
     -7.14247     -2.86915     -6.25957         0.000076      0.001535      0.005419
     -1.86908     -6.82089     -6.21287        -0.002600      0.005237      0.000983
     -1.85250     -2.74049     -6.00254         0.008519      0.007134      0.001333
     -8.36015     -4.84675     -5.87243         0.014158      0.011379      0.006715
     -8.71670     -7.98858     -8.58319         0.001447      0.009747     -0.006499
     -6.71006     -4.28652     -7.82402         0.007463     -0.015051      0.002377
     -8.93513     -1.31346     -7.62215        -0.000507      0.005836      0.000724
     -5.42622     -7.31864     -5.91413        -0.004578     -0.005334      0.012077
     -7.65129    -10.29171     -5.71225        -0.006107      0.005972      0.004248
     -5.64465     -1.98339     -4.95308         0.003926      0.021082     -0.005395
     -3.92958    -10.02699     -4.07110         0.001106      0.000241     -0.000868
     -1.92294     -1.71867     -3.31193        -0.008876      0.020590      0.007851
     -4.14801     -4.69173     -3.11005         0.008358     -0.017652      0.003561
     -0.63910    -10.69692     -1.40204         0.001898      0.014563     -0.006473
     -2.86417     -7.72386     -1.20016         0.005456      0.008831     -0.016608
     -0.85754     -4.02180     -0.44099        -0.014033     -0.013462      0.027857
 -----------------------------------------------------------------------------------
    total drift:                                0.000314      0.001937     -0.000341
```

## Frequencies at the wave vectors that the supercell holds, in THz
